# A search for the first reaction for F1-1: Cs2KZn6H12Au3N6O30

Its self-consistent runs, the preliminary ones and those for corrections included. Energies and band edges depend on the cutoff and k-points, and different programs and functionals share no zero
| Program | Functional | Cutoff (eV) | Cell | Å³/atom | k-points | Energy (eV) | Pressure (GPa) | Largest force (eV/Å) |
| --- | --- | --- | --- | --- | --- | --- | --- | --- |
| VASP | r2scan+rvv10 (spin) | 500 | H24O12 | 7.553 | 6 | −189.25167 |  | 0.1471 |
| VASP | r2scan+rvv10 | 600 | H24O12 | 7.623 | 6 | −189.36414 | 0.038 | 0.0126 |
| VASP | r2scan+rvv10 | 600 | H24O12 | 7.623 | 16 | −189.36338 | −0.244 | 0.0133 |
| VASP | r2scan+rvv10 (spin) | 500 | Zn2O2 | 11.788 | 21 | −35.15906 |  | 0.0176 |
| VASP | r2scan+rvv10 | 600 | Zn2O2 | 11.757 | 10 | −35.15202 | −0.087 | 0.0009 |
| VASP | r2scan+rvv10 | 600 | Zn2O2 | 11.757 | 48 | −35.15797 | −0.015 | 0.0007 |
| VASP | r2scan+rvv10 (spin) | 500 | O8Au4Zn2 | 12.346 | 12 | −269.65125 |  | 0.1045 |
| VASP | r2scan+rvv10 | 600 | O8Au4Zn2 | 12.248 | 10 | −269.66143 | 0.088 | 0.0104 |
| VASP | r2scan+rvv10 | 600 | O8Au4Zn2 | 12.248 | 37 | −269.66570 | 0.075 | 0.0127 |
| VASP | r2scan+rvv10 (spin) | 500 | Cs9N9O27 | 18.638 | 3 | −523.02321 |  | 0.3138 |
| VASP | r2scan+rvv10 | 600 | Cs9N9O27 | 16.841 | 3 | −523.76106 | 0.010 | 0.0270 |
| VASP | r2scan+rvv10 | 600 | Cs9N9O27 | 16.841 | 11 | −523.76140 | −0.081 | 0.0273 |
| VASP | r2scan+rvv10 (spin) | 500 | K4N4O12 | 14.138 | 10 | −159.83811 |  | 0.2608 |
| VASP | r2scan+rvv10 | 600 | K4N4O12 | 13.403 | 8 | −159.97883 | −0.098 | 0.0385 |
| VASP | r2scan+rvv10 | 600 | K4N4O12 | 13.403 | 20 | −159.97926 | −0.204 | 0.0397 |
| VASP | r2scan+rvv10 (spin) | 500 | Zn2H8N4O16 | 10.108 | 10 | −196.98201 |  | 0.2108 |
| VASP | r2scan+rvv10 | 600 | Zn2H8N4O16 | 9.259 | 6 | −197.30168 | 0.050 | 0.0149 |
| VASP | r2scan+rvv10 | 600 | Zn2H8N4O16 | 9.259 | 25 | −197.30145 | −0.227 | 0.0173 |
| VASP | r2scan+rvv10 | 600 | O1H2 | 650.000 | 1 | −15.06425 | −0.002 | 0.0013 |
| VASP | r2scan+rvv10 | 600 | O1H2 | 650.000 | 1 | −15.06427 | −0.002 | 0.0012 |
| VASP | r2scan+rvv10 (spin) | 500 | H24O12 | 7.799 | 6 | −189.14530 |  | 0.1302 |
| VASP | r2scan+rvv10 | 600 | H24O12 | 7.701 | 6 | −189.29032 | 0.011 | 0.0062 |
| VASP | r2scan+rvv10 | 600 | H24O12 | 7.701 | 18 | −189.29003 | −0.193 | 0.0065 |
| VASP | r2scan+rvv10 (spin) | 500 | H8O4 | 6.227 | 12 | −63.04217 |  | 0.1829 |
| VASP | r2scan+rvv10 | 600 | H8O4 | 6.064 | 12 | −63.09340 | 0.126 | 0.0226 |
| VASP | r2scan+rvv10 | 600 | H8O4 | 6.064 | 40 | −63.09294 | −0.169 | 0.0225 |
| VASP | r2scan+rvv10 (spin) | 500 | H28N4O24 | 9.148 | 6 | −318.87641 |  | 0.1783 |
| VASP | r2scan+rvv10 | 600 | H28N4O24 | 7.900 | 5 | −319.40248 | 0.007 | 0.0146 |
| VASP | r2scan+rvv10 | 600 | H28N4O24 | 7.937 | 5 | −319.40365 | −0.040 | 0.0077 |
| VASP | r2scan+rvv10 | 600 | H28N4O24 | 7.937 | 18 | −319.40431 | −0.240 | 0.0077 |
| VASP | r2scan+rvv10 (spin) | 500 | Zn4H8O8 | 10.445 | 10 | −133.21659 |  | 0.1111 |
| VASP | r2scan+rvv10 | 600 | Zn4H8O8 | 10.278 | 8 | −133.26584 | 0.076 | 0.0080 |
| VASP | r2scan+rvv10 | 600 | Zn4H8O8 | 10.278 | 27 | −133.26684 | −0.095 | 0.0088 |
